# Optical properties: K4TlSb6AuO18, polymorph S28

The nominal charges in K4TlSb6AuO18 are K +1, Tl +1, Sb +5, Au +1 and O -2.

Optical properties of K4TlSb6AuO18 in polymorph S28
Structure: S28 (P1), 60 atoms
Method: independent electrons in r²SCAN+rVV10, shifted by 0.67 eV to HSE06's gap
Left out: excitons, local fields (not in the ±; a field response has them), transitions that need a phonon, spin–orbit coupling in the spectrum, bands over 24 eV up
Not converged: absorption just above the edge, and so its onset and a film's efficiency


VASP, diagonal of the static dielectric tensor before the shift (principal values and birefringence use the whole tensor)
     E(ev)        X           Y           Z
    0.000000    3.699454    3.655846    3.559394

VASP, HSE06's levels at the band edges (eV)
 k-point     4 :       0.5000    0.5000    0.0000
  band No.  band energies     occupation
    267       2.3995      2.00000
    268       2.9114      2.00000
    269       6.4485      0.00000
    270       6.7306      0.00000
 k-point     6 :       0.0000    0.0000    0.5000
  band No.  band energies     occupation
    267       2.3300      2.00000
    268       2.7300      2.00000
    269       5.7854      0.00000
    270       6.0823      0.00000

Direct transitions in r²SCAN+rVV10, with oscillator strengths f along x, y, z
lowest: 2.360 eV at (0, 0, 0.5), (O p 36%, Au d 28% and Tl s 24%) → (Sb s 33%, O p 31% and O s 19%), f = 0.0000, 0.0000, 0.0102
lowest with f ≥ 0.05: 2.725 eV at (0, 0, 0.5), (O p 45%, Tl s 30% and Au d 14%) → (Sb s 33%, O p 31% and O s 19%), f = 0.0000, 0.0000, 0.8146

First and highest prominent peaks of the mean ε₂ below 13 eV
4.34 eV: 1.52, O p → O p 13% and Au d → O p 9%
6.34 eV: 2.74, O p → O p 29% and O p → Sb s 18%
10.00 eV: 4.20, O p → O p 19% and O p → Sb p 17%

Colour of daylight after 10 µm (CIELAB)
after the shift: L* 100, a* 0, b* 0
with no shift: L* 95, a* -12, b* 98

Values (± is the change between k-meshes, and at least the last digit)
Gap in r²SCAN+rVV10 (eV): 2.21
Gap in HSE06 (eV): 2.87 ± 0.09
Least direct gap after the shift (eV): 3.03 ± 0.09
Gap in HSE06 with r²SCAN's spin–orbit change (eV): 2.80 ± 0.09
Mean electronic permittivity after the shift: 3.44 ± 0.03
Most that the missing bands could add to it, by the sum rule: 0.68
Mean permittivity with no shift: 3.64
Mean index at 589 nm: 1.907 ± 0.010
Birefringence at 589 nm without local fields: 0.048 ± 0.008
Abbe number: 21 ± 1
Energy at which absorption first reaches 1 per µm (eV): 3.38 ± 0.12
Absorption 0.5 eV above the least direct gap (1/µm): 3.1 ± 0.8
Exciton's radius in the hydrogen model (Å): 3.6 (under the model's least radius, 8; binding: no value)
Ideal solar efficiency of a 500 nm film (%): 1.7 ± 0.5
Solar limit of a perfect absorber with the same gap (%): 6.1 ± 1.0



Wall time and hardware
Rough PBE steps, only to start the orbitals (for the spectrum), in VASP at 600 eV, 60 atoms of S28 (P1), 8 k-points, 324 bands: 2212 s on 16 CPU cores (Intel(R) Xeon(R) Processor @ 2.80GHz)
r²SCAN+rVV10, self-consistent (for the spectrum), in VASP at 600 eV, 60 atoms of S28 (P1), 8 k-points, 324 bands: 2338 s on 16 CPU cores (Intel(R) Xeon(R) Processor @ 2.80GHz)
r²SCAN+rVV10, dielectric function at the held density (for the spectrum), in VASP at 600 eV, 60 atoms of S28 (P1), 2 k-points, 544 bands: 573 s on 16 CPU cores (Intel(R) Xeon(R) Processor @ 2.80GHz)
r²SCAN+rVV10, dielectric function at the held density (for the spectrum), in VASP at 600 eV, 60 atoms of S28 (P1), 9 k-points, 544 bands: 2542 s on 16 CPU cores (Intel(R) Xeon(R) Processor @ 2.80GHz)
r²SCAN+rVV10, dipoles at single k-points at the held density (for the spectrum), in VASP at 600 eV, 60 atoms of S28 (P1), 4 k-points, 336 bands: 2493 s on 16 CPU cores (Intel(R) Xeon(R) Processor @ 2.80GHz)
Rough PBE steps, only to start the orbitals (for HSE06's gap), in VASP at 500 eV, 60 atoms of S28 (P1), 4 k-points, 322 bands: 253 s on 16 CPU cores (AMD EPYC)
r²SCAN, self-consistent (for HSE06's gap), in VASP at 500 eV, 60 atoms of S28 (P1), 4 k-points, 322 bands: 261 s on 16 CPU cores (AMD EPYC)
r²SCAN, continued with the band edges' points (for HSE06's gap), in VASP at 500 eV, 60 atoms of S28 (P1), 6 k-points, 322 bands: 339 s on 16 CPU cores (AMD EPYC)
HSE06, self-consistent from converged r²SCAN orbitals (for HSE06's gap), in VASP at 500 eV, 60 atoms of S28 (P1), 6 k-points, 288 bands: 3386 s on 16 CPU cores (AMD EPYC)
Rough PBE steps, only to start the orbitals (for the error bar of HSE06's gap), in VASP at 500 eV, 60 atoms of S28 (P1), 1 k-point, 324 bands: 755 s on 16 CPU cores (AMD EPYC)
r²SCAN, self-consistent (for the error bar of HSE06's gap), in VASP at 500 eV, 60 atoms of S28 (P1), 1 k-point, 324 bands: 204 s on 16 CPU cores (AMD EPYC)
r²SCAN, continued with the band edges' points (for the error bar of HSE06's gap), in VASP at 500 eV, 60 atoms of S28 (P1), 3 k-points, 324 bands: 730 s on 16 CPU cores (AMD EPYC)
HSE06, self-consistent from converged r²SCAN orbitals (for the error bar of HSE06's gap), in VASP at 500 eV, 60 atoms of S28 (P1), 3 k-points, 288 bands: 1367 s on 16 CPU cores (AMD EPYC)
Rough PBE steps, only to start the orbitals (for the spin–orbit change), in VASP at 500 eV, 60 atoms of S28 (P1), 4 k-points, 322 bands: 586 s on 16 CPU cores (Intel(R) Xeon(R) Processor @ 2.80GHz)
r²SCAN, self-consistent (for the spin–orbit change), in VASP at 500 eV, 60 atoms of S28 (P1), 4 k-points, 322 bands: 601 s on 16 CPU cores (Intel(R) Xeon(R) Processor @ 2.80GHz)
r²SCAN, continued with the band edges' points (for the spin–orbit change), in VASP at 500 eV, 60 atoms of S28 (P1), 6 k-points, 322 bands: 864 s on 16 CPU cores (Intel(R) Xeon(R) Processor @ 2.80GHz)
Rough PBE steps, only to start the orbitals of spinors (for the spin–orbit change), in VASP at 500 eV, 60 atoms of S28 (P1), 4 k-points, 644 bands: 4091 s on 16 CPU cores (Intel(R) Xeon(R) Processor @ 2.80GHz)
r²SCAN with spin–orbit coupling, self-consistent (for the spin–orbit change), in VASP at 500 eV, 60 atoms of S28 (P1), 4 k-points, 644 bands: 3744 s on 16 CPU cores (Intel(R) Xeon(R) Processor @ 2.80GHz)
r²SCAN with spin–orbit coupling, continued with the band edges' points (for the spin–orbit change), in VASP at 500 eV, 60 atoms of S28 (P1), 6 k-points, 644 bands: 4528 s on 16 CPU cores (Intel(R) Xeon(R) Processor @ 2.80GHz)

Further known sources of error: the limited number of empty bands.
